# Thermal expansion and heat capacity: KAsPo3, polymorph S51

The nominal charges in KAsPo3 are K +1, As +5 and Po -2.

Thermal expansion and heat capacity of polymorph S51, from harmonic phonons in PET-MAD
| T (K) | Heat capacity at a fixed cell (J/(K mol of atoms)) | Vibrational entropy (J/(K mol of atoms)) |
| --- | --- | --- |
| 50 | 17.08 | 15.89 |
| 100 | 21.90 | 29.57 |
| 150 | 23.36 | 38.78 |
| 200 | 23.96 | 45.59 |
| 250 | 24.25 | 50.97 |
| 300 | 24.42 | 55.41 |
| 350 | 24.52 | 59.18 |
| 400 | 24.59 | 62.46 |
| 450 | 24.63 | 65.36 |
| 500 | 24.67 | 67.96 |
| 600 | 24.71 | 72.46 |
| 700 | 24.74 | 76.27 |
| 800 | 24.75 | 79.57 |
| 900 | 24.77 | 82.49 |
| 1000 | 24.77 | 85.10 |

Limits and warnings
Polymorph S51's thermal expansion couldn't be calculated. To first order, warming to 300 K would strain it by 0.4% in the mean and 4.0% along one direction, and that theory is used only up to 1.7% and 3%. On the 14×12×4 mesh that gives the expansion, which can miss softer modes between its points, its lowest interpolated branch reaches 0.65i THz, and so soft a branch can make the strains from warming far too large.
For these phonons DFT's structure of S51 was relaxed afresh in PET-MAD, which changed it by 5.0% in volume and up to 1.13 Å in an atom's place. The phonons are those of the result, which can differ from the search's structure too.
With the force constants interpolated between the supercell's own wave vectors, S51 has imaginary modes down to 0.68i THz, which are left out of any sum that meets them. At q = (0, 1/2, 1/2) in the conventional cell's reciprocal axes, interpolation gives 0.68i THz, and a supercell that holds that wave vector gives 0.19 THz. So that mode is an artefact of the interpolation. False softness tends to overstate the atoms' thermal motion, and makes other values that hang on the lowest modes less sure.
In S51 52% of the rms force at 600 K isn't harmonic, so its values at that temperature and above are rough.
For K in S51 46% of the rms force isn't harmonic at 300 K, so that element's motion is rough from there.
No separate long-range electric term is added to the phonons, so the splitting of longitudinal from transverse optical modes is missing at Γ and rough near it.
Values above room temperature assume that the phase survives. The electrons' heat capacity is left out.

Potential
The potential here is PET-MAD (pet-mad-s v1.6.0), an open one that learned r²SCAN and covers these elements. It has no spin–orbit coupling, and no bar covers that. Po is given a mass of 208.98, and the heat and damage of radioactive decay are left out.

Wall time and hardware
The relaxation and the phonons at rest, under strain and at each volume, with their tests, in PET-MAD, for S51 (30 atoms in the cell): 819 s on 60 CPU cores, of which the potential used 32.
